# Tests for magnetic moments: Al5Bi2Cl21

The nominal charges in Al5Bi2Cl21 are Al +3, Bi +3 and Cl -1.

Our DFT code, spin-polarised r²SCAN, polymorph S477, seeded moments: parallel (some lines and columns)
Crystal: 28 atoms, lattice volume = 785.969 Å³
Starting moments: Σ|m| = 28 μB on 28 of 28 sites
SCF iter   1: F=-50320.062549 eV  dr2=7.54e0  M=0.000 μB ∫|m|=2.002 μB
SCF iter   2: F=-50321.315660 eV  dr2=3.46e0  M=0.000 μB ∫|m|=1.459 μB
SCF iter   9: F=-50322.202004 eV  dr2=1.72e-5  M=0.000 μB ∫|m|=0.086 μB
SCF iter  17: F=-50322.202364 eV  dr2=2.18e-11  M=0.000 μB ∫|m|=0.000 μB
SCF converged after 17 iterations
Magnetization: 0.0000 μB (96.0000 up, 96.0000 down)
Absolute magnetization: 0.0000 μB (∫|ρ↑−ρ↓|, with the PAW one-centre terms)
E sigma→0 (E₀):  -50322.202364 eV

Our DFT code, spin-polarised r²SCAN, polymorph S477, seeded moments: opposed 1 (some lines and columns)
Crystal: 28 atoms, lattice volume = 785.969 Å³
Starting moments: Σ|m| = 28 μB on 28 of 28 sites
SCF iter   1: F=-50319.420395 eV  dr2=7.53e0  M=0.000 μB ∫|m|=3.835 μB
SCF iter   2: F=-50321.016873 eV  dr2=3.41e0  M=0.000 μB ∫|m|=3.035 μB
SCF iter   9: F=-50322.201079 eV  dr2=1.11e-5  M=0.000 μB ∫|m|=0.164 μB
SCF iter  17: F=-50322.202364 eV  dr2=2.90e-11  M=0.000 μB ∫|m|=0.000 μB
SCF converged after 17 iterations
Magnetization: 0.0000 μB (96.0000 up, 96.0000 down)
Absolute magnetization: 0.0000 μB (∫|ρ↑−ρ↓|, with the PAW one-centre terms)
E sigma→0 (E₀):  -50322.202364 eV

Our DFT code, spin-polarised r²SCAN, polymorph S477, seeded moments: opposed 2 (some lines and columns)
Crystal: 28 atoms, lattice volume = 785.969 Å³
Starting moments: Σ|m| = 28 μB on 28 of 28 sites
SCF iter   1: F=-50319.526505 eV  dr2=7.52e0  M=0.000 μB ∫|m|=3.456 μB
SCF iter   2: F=-50321.077130 eV  dr2=3.40e0  M=0.000 μB ∫|m|=2.709 μB
SCF iter   9: F=-50322.201116 eV  dr2=1.27e-5  M=0.000 μB ∫|m|=0.157 μB
SCF iter  17: F=-50322.202364 eV  dr2=2.84e-11  M=0.000 μB ∫|m|=0.000 μB
SCF converged after 17 iterations
Magnetization: 0.0000 μB (96.0000 up, 96.0000 down)
Absolute magnetization: 0.0000 μB (∫|ρ↑−ρ↓|, with the PAW one-centre terms)
E sigma→0 (E₀):  -50322.202364 eV

Our DFT code, spin-polarised r²SCAN, polymorph S504, seeded moments: parallel (some lines and columns)
Crystal: 28 atoms, lattice volume = 799.997 Å³
Starting moments: Σ|m| = 28 μB on 28 of 28 sites
SCF iter   1: F=-50319.968044 eV  dr2=7.44e0  M=0.000 μB ∫|m|=2.014 μB
SCF iter   2: F=-50321.202775 eV  dr2=3.43e0  M=0.000 μB ∫|m|=1.479 μB
SCF iter   9: F=-50322.085656 eV  dr2=1.51e-5  M=0.000 μB ∫|m|=0.088 μB
SCF iter  17: F=-50322.086031 eV  dr2=4.06e-11  M=0.000 μB ∫|m|=0.000 μB
SCF converged after 17 iterations
Magnetization: 0.0000 μB (96.0000 up, 96.0000 down)
Absolute magnetization: 0.0000 μB (∫|ρ↑−ρ↓|, with the PAW one-centre terms)
E sigma→0 (E₀):  -50322.086031 eV

Our DFT code, spin-polarised r²SCAN, polymorph S504, seeded moments: opposed 1 (some lines and columns)
Crystal: 28 atoms, lattice volume = 799.997 Å³
Starting moments: Σ|m| = 28 μB on 28 of 28 sites
SCF iter   1: F=-50319.322805 eV  dr2=7.44e0  M=0.000 μB ∫|m|=3.814 μB
SCF iter   2: F=-50320.917919 eV  dr2=3.37e0  M=0.000 μB ∫|m|=3.008 μB
SCF iter   9: F=-50322.084723 eV  dr2=1.96e-5  M=0.000 μB ∫|m|=0.165 μB
SCF iter  17: F=-50322.086031 eV  dr2=3.73e-11  M=0.000 μB ∫|m|=0.000 μB
SCF converged after 17 iterations
Magnetization: 0.0000 μB (96.0000 up, 96.0000 down)
Absolute magnetization: 0.0000 μB (∫|ρ↑−ρ↓|, with the PAW one-centre terms)
E sigma→0 (E₀):  -50322.086031 eV

Our DFT code, spin-polarised r²SCAN, polymorph S504, seeded moments: opposed 2 (some lines and columns)
Crystal: 28 atoms, lattice volume = 799.997 Å³
Starting moments: Σ|m| = 28 μB on 28 of 28 sites
SCF iter   1: F=-50319.431865 eV  dr2=7.43e0  M=0.000 μB ∫|m|=3.391 μB
SCF iter   2: F=-50320.972787 eV  dr2=3.37e0  M=0.000 μB ∫|m|=2.662 μB
SCF iter   9: F=-50322.084797 eV  dr2=1.55e-5  M=0.000 μB ∫|m|=0.154 μB
SCF iter  17: F=-50322.086031 eV  dr2=4.24e-11  M=0.000 μB ∫|m|=0.000 μB
SCF converged after 17 iterations
Magnetization: 0.0000 μB (96.0000 up, 96.0000 down)
Absolute magnetization: 0.0000 μB (∫|ρ↑−ρ↓|, with the PAW one-centre terms)
E sigma→0 (E₀):  -50322.086031 eV

Our DFT code, spin-polarised r²SCAN, polymorph S515, seeded moments: parallel (some lines and columns)
Crystal: 56 atoms, lattice volume = 1644.396 Å³
Starting moments: Σ|m| = 56 μB on 56 of 56 sites
SCF iter   1: F=-100639.967443 eV  dr2=1.47e1  M=0.000 μB ∫|m|=4.053 μB
SCF iter   2: F=-100642.311514 eV  dr2=6.78e0  M=0.000 μB ∫|m|=2.976 μB
SCF iter   9: F=-100643.987082 eV  dr2=3.23e-5  M=0.000 μB ∫|m|=0.177 μB
SCF iter  17: F=-100643.987845 eV  dr2=9.77e-11  M=0.000 μB ∫|m|=0.000 μB
SCF converged after 17 iterations
Magnetization: 0.0000 μB (192.0000 up, 192.0000 down)
Absolute magnetization: 0.0000 μB (∫|ρ↑−ρ↓|, with the PAW one-centre terms)
E sigma→0 (E₀):  -100643.987845 eV

Our DFT code, spin-polarised r²SCAN, polymorph S515, seeded moments: opposed 1 (some lines and columns)
Crystal: 56 atoms, lattice volume = 1644.396 Å³
Starting moments: Σ|m| = 56 μB on 56 of 56 sites
SCF iter   1: F=-100638.815293 eV  dr2=1.46e1  M=0.000 μB ∫|m|=7.472 μB
SCF iter   2: F=-100641.770969 eV  dr2=6.66e0  M=0.000 μB ∫|m|=5.893 μB
SCF iter   9: F=-100643.985211 eV  dr2=3.69e-5  M=0.000 μB ∫|m|=0.332 μB
SCF iter  17: F=-100643.987845 eV  dr2=1.36e-10  M=0.000 μB ∫|m|=0.000 μB
SCF converged after 17 iterations
Magnetization: 0.0000 μB (192.0000 up, 192.0000 down)
Absolute magnetization: 0.0001 μB (∫|ρ↑−ρ↓|, with the PAW one-centre terms)
E sigma→0 (E₀):  -100643.987845 eV

Our DFT code, spin-polarised r²SCAN, polymorph S515, seeded moments: opposed 2 (some lines and columns)
Crystal: 56 atoms, lattice volume = 1644.396 Å³
Starting moments: Σ|m| = 56 μB on 56 of 56 sites
SCF iter   1: F=-100639.031024 eV  dr2=1.46e1  M=0.000 μB ∫|m|=6.553 μB
SCF iter   2: F=-100641.890566 eV  dr2=6.67e0  M=0.000 μB ∫|m|=5.139 μB
SCF iter   9: F=-100643.985467 eV  dr2=2.73e-5  M=0.000 μB ∫|m|=0.300 μB
SCF iter  17: F=-100643.987845 eV  dr2=1.06e-10  M=0.000 μB ∫|m|=0.000 μB
SCF converged after 17 iterations
Magnetization: 0.0000 μB (192.0000 up, 192.0000 down)
Absolute magnetization: 0.0001 μB (∫|ρ↑−ρ↓|, with the PAW one-centre terms)
E sigma→0 (E₀):  -100643.987845 eV

Our DFT code, spin-polarised r²SCAN, polymorph S588, seeded moments: parallel (some lines and columns)
Crystal: 28 atoms, lattice volume = 841.879 Å³
Starting moments: Σ|m| = 28 μB on 28 of 28 sites
SCF iter   1: F=-50319.792958 eV  dr2=7.41e0  M=0.000 μB ∫|m|=2.035 μB
SCF iter   2: F=-50320.946506 eV  dr2=3.43e0  M=0.000 μB ∫|m|=1.507 μB
SCF iter   9: F=-50321.783768 eV  dr2=1.73e-5  M=0.000 μB ∫|m|=0.091 μB
SCF iter  17: F=-50321.784171 eV  dr2=3.58e-11  M=0.000 μB ∫|m|=0.000 μB
SCF converged after 17 iterations
Magnetization: 0.0000 μB (96.0000 up, 96.0000 down)
Absolute magnetization: 0.0000 μB (∫|ρ↑−ρ↓|, with the PAW one-centre terms)
E sigma→0 (E₀):  -50321.784171 eV

Our DFT code, spin-polarised r²SCAN, polymorph S588, seeded moments: opposed 1 (some lines and columns)
Crystal: 28 atoms, lattice volume = 841.879 Å³
Starting moments: Σ|m| = 28 μB on 28 of 28 sites
SCF iter   1: F=-50319.196647 eV  dr2=7.37e0  M=0.000 μB ∫|m|=3.920 μB
SCF iter   2: F=-50320.668129 eV  dr2=3.36e0  M=0.000 μB ∫|m|=3.098 μB
SCF iter   9: F=-50321.782809 eV  dr2=1.33e-5  M=0.000 μB ∫|m|=0.174 μB
SCF iter  17: F=-50321.784171 eV  dr2=4.56e-11  M=0.000 μB ∫|m|=0.000 μB
SCF converged after 17 iterations
Magnetization: 0.0000 μB (96.0000 up, 96.0000 down)
Absolute magnetization: 0.0000 μB (∫|ρ↑−ρ↓|, with the PAW one-centre terms)
E sigma→0 (E₀):  -50321.784171 eV

Our DFT code, spin-polarised r²SCAN, polymorph S588, seeded moments: opposed 2 (some lines and columns)
Crystal: 28 atoms, lattice volume = 841.879 Å³
Starting moments: Σ|m| = 28 μB on 28 of 28 sites
SCF iter   1: F=-50319.319820 eV  dr2=7.38e0  M=0.000 μB ∫|m|=3.285 μB
SCF iter   2: F=-50320.739360 eV  dr2=3.37e0  M=0.000 μB ∫|m|=2.585 μB
SCF iter   9: F=-50321.782959 eV  dr2=1.04e-5  M=0.000 μB ∫|m|=0.153 μB
SCF iter  17: F=-50321.784171 eV  dr2=3.87e-11  M=0.000 μB ∫|m|=0.000 μB
SCF converged after 17 iterations
Magnetization: 0.0000 μB (96.0000 up, 96.0000 down)
Absolute magnetization: 0.0000 μB (∫|ρ↑−ρ↓|, with the PAW one-centre terms)
E sigma→0 (E₀):  -50321.784171 eV

Our DFT code, spin-polarised r²SCAN, polymorph F2 (state F2-1), seeded moments: parallel (some lines and columns)
Crystal: 56 atoms, lattice volume = 1386.178 Å³
Starting moments: Σ|m| = 56 μB on 56 of 56 sites
SCF iter   1: F=-100641.590201 eV  dr2=1.13e1  M=0.000 μB ∫|m|=3.806 μB
SCF iter   2: F=-100643.563523 eV  dr2=5.30e0  M=0.000 μB ∫|m|=2.700 μB
SCF iter   9: F=-100644.829124 eV  dr2=8.12e-6  M=0.000 μB ∫|m|=0.165 μB
SCF iter  17: F=-100644.829823 eV  dr2=1.46e-11  M=0.000 μB ∫|m|=0.000 μB
SCF converged after 17 iterations
Magnetization: 0.0000 μB (192.0000 up, 192.0000 down)
Absolute magnetization: 0.0000 μB (∫|ρ↑−ρ↓|, with the PAW one-centre terms)
E sigma→0 (E₀):  -100644.829823 eV

Our DFT code, spin-polarised r²SCAN, polymorph F2 (state F2-1), seeded moments: opposed 1 (some lines and columns)
Crystal: 56 atoms, lattice volume = 1386.178 Å³
Starting moments: Σ|m| = 56 μB on 56 of 56 sites
SCF iter   1: F=-100640.381093 eV  dr2=1.12e1  M=0.000 μB ∫|m|=7.448 μB
SCF iter   2: F=-100642.881581 eV  dr2=5.29e0  M=0.000 μB ∫|m|=5.838 μB
SCF iter   9: F=-100644.827025 eV  dr2=6.75e-6  M=0.000 μB ∫|m|=0.333 μB
SCF iter  16: F=-100644.829823 eV  dr2=1.36e-10  M=0.000 μB ∫|m|=0.000 μB
SCF converged after 16 iterations
Magnetization: 0.0000 μB (192.0000 up, 192.0000 down)
Absolute magnetization: 0.0001 μB (∫|ρ↑−ρ↓|, with the PAW one-centre terms)
E sigma→0 (E₀):  -100644.829823 eV

Our DFT code, spin-polarised r²SCAN, polymorph F2 (state F2-1), seeded moments: opposed 2 (some lines and columns)
Crystal: 56 atoms, lattice volume = 1386.178 Å³
Starting moments: Σ|m| = 56 μB on 56 of 56 sites
SCF iter   1: F=-100640.523338 eV  dr2=1.12e1  M=0.000 μB ∫|m|=6.993 μB
SCF iter   2: F=-100642.964884 eV  dr2=5.29e0  M=0.000 μB ∫|m|=5.436 μB
SCF iter   9: F=-100644.827160 eV  dr2=6.72e-6  M=0.000 μB ∫|m|=0.322 μB
SCF iter  17: F=-100644.829823 eV  dr2=4.07e-12  M=0.000 μB ∫|m|=0.000 μB
SCF converged after 17 iterations
Magnetization: 0.0000 μB (192.0000 up, 192.0000 down)
Absolute magnetization: 0.0001 μB (∫|ρ↑−ρ↓|, with the PAW one-centre terms)
E sigma→0 (E₀):  -100644.829823 eV

Our DFT code, spin-polarised r²SCAN, polymorph F3 (state F3-2), seeded moments: parallel (some lines and columns)
Crystal: 56 atoms, lattice volume = 1381.195 Å³
Starting moments: Σ|m| = 56 μB on 56 of 56 sites
SCF iter   1: F=-100641.396508 eV  dr2=1.15e1  M=0.000 μB ∫|m|=3.806 μB
SCF iter   2: F=-100643.495574 eV  dr2=5.34e0  M=0.000 μB ∫|m|=2.686 μB
SCF iter   9: F=-100644.810689 eV  dr2=7.22e-6  M=0.000 μB ∫|m|=0.163 μB
SCF iter  16: F=-100644.811372 eV  dr2=2.13e-10  M=0.000 μB ∫|m|=0.000 μB
SCF converged after 16 iterations
Magnetization: 0.0000 μB (192.0000 up, 192.0000 down)
Absolute magnetization: 0.0001 μB (∫|ρ↑−ρ↓|, with the PAW one-centre terms)
E sigma→0 (E₀):  -100644.811372 eV

Our DFT code, spin-polarised r²SCAN, polymorph F3 (state F3-2), seeded moments: opposed 1 (some lines and columns)
Crystal: 56 atoms, lattice volume = 1381.195 Å³
Starting moments: Σ|m| = 56 μB on 56 of 56 sites
SCF iter   1: F=-100640.165982 eV  dr2=1.14e1  M=0.000 μB ∫|m|=7.400 μB
SCF iter   2: F=-100642.819079 eV  dr2=5.32e0  M=0.000 μB ∫|m|=5.813 μB
SCF iter   9: F=-100644.808536 eV  dr2=9.46e-6  M=0.000 μB ∫|m|=0.333 μB
SCF iter  17: F=-100644.811372 eV  dr2=2.10e-11  M=0.000 μB ∫|m|=0.000 μB
SCF converged after 17 iterations
Magnetization: 0.0000 μB (192.0000 up, 192.0000 down)
Absolute magnetization: 0.0000 μB (∫|ρ↑−ρ↓|, with the PAW one-centre terms)
E sigma→0 (E₀):  -100644.811372 eV

Our DFT code, spin-polarised r²SCAN, polymorph F3 (state F3-2), seeded moments: opposed 2 (some lines and columns)
Crystal: 56 atoms, lattice volume = 1381.195 Å³
Starting moments: Σ|m| = 56 μB on 56 of 56 sites
SCF iter   1: F=-100640.372544 eV  dr2=1.14e1  M=0.000 μB ∫|m|=6.549 μB
SCF iter   2: F=-100642.929977 eV  dr2=5.31e0  M=0.000 μB ∫|m|=5.114 μB
SCF iter   9: F=-100644.808757 eV  dr2=1.40e-5  M=0.000 μB ∫|m|=0.303 μB
SCF iter  17: F=-100644.811372 eV  dr2=4.02e-11  M=0.000 μB ∫|m|=0.000 μB
SCF converged after 17 iterations
Magnetization: 0.0000 μB (192.0000 up, 192.0000 down)
Absolute magnetization: 0.0001 μB (∫|ρ↑−ρ↓|, with the PAW one-centre terms)
E sigma→0 (E₀):  -100644.811372 eV

Our DFT code, spin-polarised r²SCAN, polymorph S456, seeded moments: parallel (some lines and columns)
Crystal: 56 atoms, lattice volume = 1405.433 Å³
Starting moments: Σ|m| = 56 μB on 56 of 56 sites
SCF iter   1: F=-100640.939551 eV  dr2=1.19e1  M=0.000 μB ∫|m|=3.844 μB
SCF iter   2: F=-100642.988437 eV  dr2=5.60e0  M=0.000 μB ∫|m|=2.717 μB
SCF iter   9: F=-100644.319313 eV  dr2=8.85e-6  M=0.000 μB ∫|m|=0.166 μB
SCF iter  16: F=-100644.320014 eV  dr2=2.77e-10  M=0.000 μB ∫|m|=0.000 μB
SCF converged after 16 iterations
Magnetization: 0.0000 μB (192.0000 up, 192.0000 down)
Absolute magnetization: 0.0001 μB (∫|ρ↑−ρ↓|, with the PAW one-centre terms)
E sigma→0 (E₀):  -100644.320014 eV

Our DFT code, spin-polarised r²SCAN, polymorph S456, seeded moments: opposed 1 (some lines and columns)
Crystal: 56 atoms, lattice volume = 1405.433 Å³
Starting moments: Σ|m| = 56 μB on 56 of 56 sites
SCF iter   1: F=-100639.754324 eV  dr2=1.18e1  M=0.000 μB ∫|m|=7.403 μB
SCF iter   2: F=-100642.325045 eV  dr2=5.58e0  M=0.000 μB ∫|m|=5.797 μB
SCF iter   9: F=-100644.317269 eV  dr2=6.80e-6  M=0.000 μB ∫|m|=0.331 μB
SCF iter  17: F=-100644.320014 eV  dr2=1.64e-11  M=0.000 μB ∫|m|=0.000 μB
SCF converged after 17 iterations
Magnetization: 0.0000 μB (192.0000 up, 192.0000 down)
Absolute magnetization: 0.0000 μB (∫|ρ↑−ρ↓|, with the PAW one-centre terms)
E sigma→0 (E₀):  -100644.320014 eV

Our DFT code, spin-polarised r²SCAN, polymorph S456, seeded moments: opposed 2 (some lines and columns)
Crystal: 56 atoms, lattice volume = 1405.433 Å³
Starting moments: Σ|m| = 56 μB on 56 of 56 sites
SCF iter   1: F=-100639.943474 eV  dr2=1.18e1  M=0.000 μB ∫|m|=6.550 μB
SCF iter   2: F=-100642.439165 eV  dr2=5.58e0  M=0.000 μB ∫|m|=5.097 μB
SCF iter   9: F=-100644.317380 eV  dr2=7.60e-6  M=0.000 μB ∫|m|=0.309 μB
SCF iter  17: F=-100644.320014 eV  dr2=3.08e-11  M=0.000 μB ∫|m|=0.000 μB
SCF converged after 17 iterations
Magnetization: 0.0000 μB (192.0000 up, 192.0000 down)
Absolute magnetization: 0.0001 μB (∫|ρ↑−ρ↓|, with the PAW one-centre terms)
E sigma→0 (E₀):  -100644.320014 eV

Our DFT code, spin-polarised r²SCAN, polymorph S457, seeded moments: parallel (some lines and columns)
Crystal: 56 atoms, lattice volume = 1396.959 Å³
Starting moments: Σ|m| = 56 μB on 56 of 56 sites
SCF iter   1: F=-100640.941908 eV  dr2=1.16e1  M=0.000 μB ∫|m|=3.797 μB
SCF iter   2: F=-100642.968969 eV  dr2=5.46e0  M=0.000 μB ∫|m|=2.697 μB
SCF iter   9: F=-100644.288269 eV  dr2=1.09e-5  M=0.000 μB ∫|m|=0.168 μB
SCF iter  17: F=-100644.288990 eV  dr2=1.47e-11  M=0.000 μB ∫|m|=0.000 μB
SCF converged after 17 iterations
Magnetization: 0.0000 μB (192.0000 up, 192.0000 down)
Absolute magnetization: 0.0000 μB (∫|ρ↑−ρ↓|, with the PAW one-centre terms)
E sigma→0 (E₀):  -100644.288990 eV

Our DFT code, spin-polarised r²SCAN, polymorph S457, seeded moments: opposed 1 (some lines and columns)
Crystal: 56 atoms, lattice volume = 1396.959 Å³
Starting moments: Σ|m| = 56 μB on 56 of 56 sites
SCF iter   1: F=-100639.674100 eV  dr2=1.15e1  M=0.000 μB ∫|m|=7.623 μB
SCF iter   2: F=-100642.271387 eV  dr2=5.44e0  M=0.000 μB ∫|m|=5.995 μB
SCF iter   9: F=-100644.286038 eV  dr2=9.80e-6  M=0.000 μB ∫|m|=0.346 μB
SCF iter  17: F=-100644.288990 eV  dr2=2.09e-11  M=0.000 μB ∫|m|=0.000 μB
SCF converged after 17 iterations
Magnetization: 0.0000 μB (192.0000 up, 192.0000 down)
Absolute magnetization: 0.0001 μB (∫|ρ↑−ρ↓|, with the PAW one-centre terms)
E sigma→0 (E₀):  -100644.288990 eV

Our DFT code, spin-polarised r²SCAN, polymorph S457, seeded moments: opposed 2 (some lines and columns)
Crystal: 56 atoms, lattice volume = 1396.959 Å³
Starting moments: Σ|m| = 56 μB on 56 of 56 sites
SCF iter   1: F=-100639.912580 eV  dr2=1.16e1  M=0.000 μB ∫|m|=6.616 μB
SCF iter   2: F=-100642.418926 eV  dr2=5.42e0  M=0.000 μB ∫|m|=5.151 μB
SCF iter   9: F=-100644.286323 eV  dr2=1.16e-5  M=0.000 μB ∫|m|=0.308 μB
SCF iter  17: F=-100644.288990 eV  dr2=1.26e-11  M=0.000 μB ∫|m|=0.000 μB
SCF converged after 17 iterations
Magnetization: 0.0000 μB (192.0000 up, 192.0000 down)
Absolute magnetization: 0.0000 μB (∫|ρ↑−ρ↓|, with the PAW one-centre terms)
E sigma→0 (E₀):  -100644.288990 eV

Our DFT code, spin-polarised r²SCAN, polymorph S458, seeded moments: parallel (some lines and columns)
Crystal: 56 atoms, lattice volume = 1392.714 Å³
Starting moments: Σ|m| = 56 μB on 56 of 56 sites
SCF iter   1: F=-100641.641704 eV  dr2=1.12e1  M=0.000 μB ∫|m|=3.809 μB
SCF iter   2: F=-100643.555710 eV  dr2=5.27e0  M=0.000 μB ∫|m|=2.705 μB
SCF iter   9: F=-100644.808346 eV  dr2=7.71e-6  M=0.000 μB ∫|m|=0.165 μB
SCF iter  16: F=-100644.809046 eV  dr2=2.89e-10  M=0.000 μB ∫|m|=0.000 μB
SCF converged after 16 iterations
Magnetization: 0.0000 μB (192.0000 up, 192.0000 down)
Absolute magnetization: 0.0001 μB (∫|ρ↑−ρ↓|, with the PAW one-centre terms)
E sigma→0 (E₀):  -100644.809046 eV

Our DFT code, spin-polarised r²SCAN, polymorph S458, seeded moments: opposed 1 (some lines and columns)
Crystal: 56 atoms, lattice volume = 1392.714 Å³
Starting moments: Σ|m| = 56 μB on 56 of 56 sites
SCF iter   1: F=-100640.400514 eV  dr2=1.11e1  M=0.000 μB ∫|m|=7.512 μB
SCF iter   2: F=-100642.863646 eV  dr2=5.25e0  M=0.000 μB ∫|m|=5.892 μB
SCF iter   9: F=-100644.806188 eV  dr2=5.86e-6  M=0.000 μB ∫|m|=0.335 μB
SCF iter  17: F=-100644.809046 eV  dr2=1.48e-11  M=0.000 μB ∫|m|=0.000 μB
SCF converged after 17 iterations
Magnetization: 0.0000 μB (192.0000 up, 192.0000 down)
Absolute magnetization: 0.0000 μB (∫|ρ↑−ρ↓|, with the PAW one-centre terms)
E sigma→0 (E₀):  -100644.809046 eV

Our DFT code, spin-polarised r²SCAN, polymorph S458, seeded moments: opposed 2 (some lines and columns)
Crystal: 56 atoms, lattice volume = 1392.714 Å³
Starting moments: Σ|m| = 56 μB on 56 of 56 sites
SCF iter   1: F=-100640.571057 eV  dr2=1.11e1  M=0.000 μB ∫|m|=6.812 μB
SCF iter   2: F=-100642.962149 eV  dr2=5.25e0  M=0.000 μB ∫|m|=5.317 μB
SCF iter   9: F=-100644.806362 eV  dr2=7.27e-6  M=0.000 μB ∫|m|=0.318 μB
SCF iter  17: F=-100644.809046 eV  dr2=9.37e-12  M=0.000 μB ∫|m|=0.000 μB
SCF converged after 17 iterations
Magnetization: 0.0000 μB (192.0000 up, 192.0000 down)
Absolute magnetization: 0.0001 μB (∫|ρ↑−ρ↓|, with the PAW one-centre terms)
E sigma→0 (E₀):  -100644.809046 eV

Our DFT code, spin-polarised r²SCAN, polymorph S465, seeded moments: parallel (some lines and columns)
Crystal: 56 atoms, lattice volume = 1459.114 Å³
Starting moments: Σ|m| = 56 μB on 56 of 56 sites
SCF iter   1: F=-100640.710143 eV  dr2=1.25e1  M=0.000 μB ∫|m|=3.867 μB
SCF iter   2: F=-100642.932596 eV  dr2=5.79e0  M=0.000 μB ∫|m|=2.734 μB
SCF iter   9: F=-100644.372004 eV  dr2=2.19e-5  M=0.000 μB ∫|m|=0.168 μB
SCF iter  17: F=-100644.372722 eV  dr2=3.39e-11  M=0.000 μB ∫|m|=0.000 μB
SCF converged after 17 iterations
Magnetization: 0.0000 μB (192.0000 up, 192.0000 down)
Absolute magnetization: 0.0000 μB (∫|ρ↑−ρ↓|, with the PAW one-centre terms)
E sigma→0 (E₀):  -100644.372722 eV

Our DFT code, spin-polarised r²SCAN, polymorph S465, seeded moments: opposed 1 (some lines and columns)
Crystal: 56 atoms, lattice volume = 1459.114 Å³
Starting moments: Σ|m| = 56 μB on 56 of 56 sites
SCF iter   1: F=-100639.524895 eV  dr2=1.24e1  M=0.000 μB ∫|m|=7.171 μB
SCF iter   2: F=-100642.286440 eV  dr2=5.78e0  M=0.000 μB ∫|m|=5.640 μB
SCF iter   9: F=-100644.369995 eV  dr2=1.67e-5  M=0.000 μB ∫|m|=0.327 μB
SCF iter  17: F=-100644.372722 eV  dr2=4.78e-11  M=0.000 μB ∫|m|=0.000 μB
SCF converged after 17 iterations
Magnetization: 0.0000 μB (192.0000 up, 192.0000 down)
Absolute magnetization: 0.0001 μB (∫|ρ↑−ρ↓|, with the PAW one-centre terms)
E sigma→0 (E₀):  -100644.372722 eV

Our DFT code, spin-polarised r²SCAN, polymorph S465, seeded moments: opposed 2 (some lines and columns)
Crystal: 56 atoms, lattice volume = 1459.114 Å³
Starting moments: Σ|m| = 56 μB on 56 of 56 sites
SCF iter   1: F=-100639.607121 eV  dr2=1.24e1  M=0.000 μB ∫|m|=7.149 μB
SCF iter   2: F=-100642.321573 eV  dr2=5.78e0  M=0.000 μB ∫|m|=5.586 μB
SCF iter   9: F=-100644.369833 eV  dr2=1.26e-5  M=0.000 μB ∫|m|=0.335 μB
SCF iter  17: F=-100644.372722 eV  dr2=4.59e-11  M=0.000 μB ∫|m|=0.000 μB
SCF converged after 17 iterations
Magnetization: 0.0000 μB (192.0000 up, 192.0000 down)
Absolute magnetization: 0.0001 μB (∫|ρ↑−ρ↓|, with the PAW one-centre terms)
E sigma→0 (E₀):  -100644.372722 eV

Our DFT code, spin-polarised r²SCAN, polymorph S457 (state S466), seeded moments: parallel (some lines and columns)
Crystal: 56 atoms, lattice volume = 1396.163 Å³
Starting moments: Σ|m| = 56 μB on 56 of 56 sites
SCF iter   1: F=-100640.938980 eV  dr2=1.16e1  M=0.000 μB ∫|m|=3.798 μB
SCF iter   2: F=-100642.969446 eV  dr2=5.46e0  M=0.000 μB ∫|m|=2.696 μB
SCF iter   9: F=-100644.285301 eV  dr2=1.07e-5  M=0.000 μB ∫|m|=0.168 μB
SCF iter  17: F=-100644.286020 eV  dr2=1.50e-11  M=0.000 μB ∫|m|=0.000 μB
SCF converged after 17 iterations
Magnetization: 0.0000 μB (192.0000 up, 192.0000 down)
Absolute magnetization: 0.0000 μB (∫|ρ↑−ρ↓|, with the PAW one-centre terms)
E sigma→0 (E₀):  -100644.286020 eV

Our DFT code, spin-polarised r²SCAN, polymorph S457 (state S466), seeded moments: opposed 1 (some lines and columns)
Crystal: 56 atoms, lattice volume = 1396.163 Å³
Starting moments: Σ|m| = 56 μB on 56 of 56 sites
SCF iter   1: F=-100639.801192 eV  dr2=1.15e1  M=0.000 μB ∫|m|=7.065 μB
SCF iter   2: F=-100642.353519 eV  dr2=5.43e0  M=0.000 μB ∫|m|=5.527 μB
SCF iter   9: F=-100644.283284 eV  dr2=1.07e-5  M=0.000 μB ∫|m|=0.324 μB
SCF iter  17: F=-100644.286020 eV  dr2=1.62e-11  M=0.000 μB ∫|m|=0.000 μB
SCF converged after 17 iterations
Magnetization: 0.0000 μB (192.0000 up, 192.0000 down)
Absolute magnetization: 0.0001 μB (∫|ρ↑−ρ↓|, with the PAW one-centre terms)
E sigma→0 (E₀):  -100644.286020 eV

Our DFT code, spin-polarised r²SCAN, polymorph S457 (state S466), seeded moments: opposed 2 (some lines and columns)
Crystal: 56 atoms, lattice volume = 1396.163 Å³
Starting moments: Σ|m| = 56 μB on 56 of 56 sites
SCF iter   1: F=-100639.931072 eV  dr2=1.16e1  M=0.000 μB ∫|m|=6.512 μB
SCF iter   2: F=-100642.428990 eV  dr2=5.43e0  M=0.000 μB ∫|m|=5.070 μB
SCF iter   9: F=-100644.283417 eV  dr2=1.10e-5  M=0.000 μB ∫|m|=0.307 μB
SCF iter  17: F=-100644.286020 eV  dr2=1.79e-11  M=0.000 μB ∫|m|=0.000 μB
SCF converged after 17 iterations
Magnetization: 0.0000 μB (192.0000 up, 192.0000 down)
Absolute magnetization: 0.0001 μB (∫|ρ↑−ρ↓|, with the PAW one-centre terms)
E sigma→0 (E₀):  -100644.286020 eV

Our DFT code, spin-polarised r²SCAN, polymorph S467, seeded moments: parallel (some lines and columns)
Crystal: 56 atoms, lattice volume = 1414.674 Å³
Starting moments: Σ|m| = 56 μB on 56 of 56 sites
SCF iter   1: F=-100641.046432 eV  dr2=1.17e1  M=0.000 μB ∫|m|=3.829 μB
SCF iter   2: F=-100643.025314 eV  dr2=5.48e0  M=0.000 μB ∫|m|=2.696 μB
SCF iter   9: F=-100644.339560 eV  dr2=5.96e-6  M=0.000 μB ∫|m|=0.166 μB
SCF iter  16: F=-100644.340259 eV  dr2=2.14e-10  M=0.000 μB ∫|m|=0.000 μB
SCF converged after 16 iterations
Magnetization: 0.0000 μB (192.0000 up, 192.0000 down)
Absolute magnetization: 0.0001 μB (∫|ρ↑−ρ↓|, with the PAW one-centre terms)
E sigma→0 (E₀):  -100644.340259 eV

Our DFT code, spin-polarised r²SCAN, polymorph S467, seeded moments: opposed 1 (some lines and columns)
Crystal: 56 atoms, lattice volume = 1414.674 Å³
Starting moments: Σ|m| = 56 μB on 56 of 56 sites
SCF iter   1: F=-100639.901779 eV  dr2=1.16e1  M=0.000 μB ∫|m|=7.217 μB
SCF iter   2: F=-100642.423071 eV  dr2=5.43e0  M=0.000 μB ∫|m|=5.640 μB
SCF iter   9: F=-100644.337546 eV  dr2=6.09e-6  M=0.000 μB ∫|m|=0.324 μB
SCF iter  16: F=-100644.340259 eV  dr2=1.93e-10  M=0.000 μB ∫|m|=0.000 μB
SCF converged after 16 iterations
Magnetization: 0.0000 μB (192.0000 up, 192.0000 down)
Absolute magnetization: 0.0001 μB (∫|ρ↑−ρ↓|, with the PAW one-centre terms)
E sigma→0 (E₀):  -100644.340259 eV

Our DFT code, spin-polarised r²SCAN, polymorph S467, seeded moments: opposed 2 (some lines and columns)
Crystal: 56 atoms, lattice volume = 1414.674 Å³
Starting moments: Σ|m| = 56 μB on 56 of 56 sites
SCF iter   1: F=-100640.019154 eV  dr2=1.16e1  M=0.000 μB ∫|m|=6.673 μB
SCF iter   2: F=-100642.488425 eV  dr2=5.44e0  M=0.000 μB ∫|m|=5.192 μB
SCF iter   9: F=-100644.337649 eV  dr2=8.21e-6  M=0.000 μB ∫|m|=0.307 μB
SCF iter  17: F=-100644.340259 eV  dr2=2.25e-11  M=0.000 μB ∫|m|=0.000 μB
SCF converged after 17 iterations
Magnetization: 0.0000 μB (192.0000 up, 192.0000 down)
Absolute magnetization: 0.0001 μB (∫|ρ↑−ρ↓|, with the PAW one-centre terms)
E sigma→0 (E₀):  -100644.340259 eV

Our DFT code, spin-polarised r²SCAN, polymorph S503, seeded moments: parallel (some lines and columns)
Crystal: 28 atoms, lattice volume = 803.819 Å³
Starting moments: Σ|m| = 28 μB on 28 of 28 sites
SCF iter   1: F=-50319.914191 eV  dr2=7.52e0  M=0.000 μB ∫|m|=2.018 μB
SCF iter   2: F=-50321.133772 eV  dr2=3.47e0  M=0.000 μB ∫|m|=1.477 μB
SCF iter   9: F=-50322.016363 eV  dr2=1.91e-5  M=0.000 μB ∫|m|=0.087 μB
SCF iter  17: F=-50322.016731 eV  dr2=4.05e-11  M=0.000 μB ∫|m|=0.000 μB
SCF converged after 17 iterations
Magnetization: 0.0000 μB (96.0000 up, 96.0000 down)
Absolute magnetization: 0.0000 μB (∫|ρ↑−ρ↓|, with the PAW one-centre terms)
E sigma→0 (E₀):  -50322.016731 eV

Our DFT code, spin-polarised r²SCAN, polymorph S503, seeded moments: opposed 1 (some lines and columns)
Crystal: 28 atoms, lattice volume = 803.819 Å³
Starting moments: Σ|m| = 28 μB on 28 of 28 sites
SCF iter   1: F=-50319.313920 eV  dr2=7.49e0  M=0.000 μB ∫|m|=3.804 μB
SCF iter   2: F=-50320.857164 eV  dr2=3.40e0  M=0.000 μB ∫|m|=3.014 μB
SCF iter   9: F=-50322.015434 eV  dr2=1.10e-5  M=0.000 μB ∫|m|=0.166 μB
SCF iter  17: F=-50322.016731 eV  dr2=2.73e-11  M=0.000 μB ∫|m|=0.000 μB
SCF converged after 17 iterations
Magnetization: 0.0000 μB (96.0000 up, 96.0000 down)
Absolute magnetization: 0.0000 μB (∫|ρ↑−ρ↓|, with the PAW one-centre terms)
E sigma→0 (E₀):  -50322.016731 eV

Our DFT code, spin-polarised r²SCAN, polymorph S503, seeded moments: opposed 2 (some lines and columns)
Crystal: 28 atoms, lattice volume = 803.819 Å³
Starting moments: Σ|m| = 28 μB on 28 of 28 sites
SCF iter   1: F=-50319.417647 eV  dr2=7.50e0  M=0.000 μB ∫|m|=3.401 μB
SCF iter   2: F=-50320.914671 eV  dr2=3.41e0  M=0.000 μB ∫|m|=2.675 μB
SCF iter   9: F=-50322.015473 eV  dr2=1.12e-5  M=0.000 μB ∫|m|=0.155 μB
SCF iter  17: F=-50322.016731 eV  dr2=3.75e-11  M=0.000 μB ∫|m|=0.000 μB
SCF converged after 17 iterations
Magnetization: 0.0000 μB (96.0000 up, 96.0000 down)
Absolute magnetization: 0.0000 μB (∫|ρ↑−ρ↓|, with the PAW one-centre terms)
E sigma→0 (E₀):  -50322.016731 eV

Our DFT code, spin-polarised r²SCAN, polymorph S775, seeded moments: parallel (some lines and columns)
Crystal: 28 atoms, lattice volume = 846.776 Å³
Starting moments: Σ|m| = 28 μB on 28 of 28 sites
SCF iter   1: F=-50319.650926 eV  dr2=7.46e0  M=0.000 μB ∫|m|=2.036 μB
SCF iter   2: F=-50320.813075 eV  dr2=3.46e0  M=0.000 μB ∫|m|=1.508 μB
SCF iter   9: F=-50321.663377 eV  dr2=1.85e-5  M=0.000 μB ∫|m|=0.091 μB
SCF iter  17: F=-50321.663782 eV  dr2=3.53e-11  M=0.000 μB ∫|m|=0.000 μB
SCF converged after 17 iterations
Magnetization: 0.0000 μB (96.0000 up, 96.0000 down)
Absolute magnetization: 0.0000 μB (∫|ρ↑−ρ↓|, with the PAW one-centre terms)
E sigma→0 (E₀):  -50321.663782 eV

Our DFT code, spin-polarised r²SCAN, polymorph S775, seeded moments: opposed 1 (some lines and columns)
Crystal: 28 atoms, lattice volume = 846.776 Å³
Starting moments: Σ|m| = 28 μB on 28 of 28 sites
SCF iter   1: F=-50319.008655 eV  dr2=7.40e0  M=0.000 μB ∫|m|=4.076 μB
SCF iter   2: F=-50320.507480 eV  dr2=3.39e0  M=0.000 μB ∫|m|=3.235 μB
SCF iter   9: F=-50321.662396 eV  dr2=1.64e-5  M=0.000 μB ∫|m|=0.177 μB
SCF iter  17: F=-50321.663782 eV  dr2=4.29e-11  M=0.000 μB ∫|m|=0.000 μB
SCF converged after 17 iterations
Magnetization: 0.0000 μB (96.0000 up, 96.0000 down)
Absolute magnetization: 0.0000 μB (∫|ρ↑−ρ↓|, with the PAW one-centre terms)
E sigma→0 (E₀):  -50321.663782 eV

Our DFT code, spin-polarised r²SCAN, polymorph S775, seeded moments: opposed 2 (some lines and columns)
Crystal: 28 atoms, lattice volume = 846.776 Å³
Starting moments: Σ|m| = 28 μB on 28 of 28 sites
SCF iter   1: F=-50319.177356 eV  dr2=7.44e0  M=0.000 μB ∫|m|=3.234 μB
SCF iter   2: F=-50320.621101 eV  dr2=3.39e0  M=0.000 μB ∫|m|=2.532 μB
SCF iter   9: F=-50321.662578 eV  dr2=1.61e-5  M=0.000 μB ∫|m|=0.152 μB
SCF iter  17: F=-50321.663782 eV  dr2=3.12e-11  M=0.000 μB ∫|m|=0.000 μB
SCF converged after 17 iterations
Magnetization: 0.0000 μB (96.0000 up, 96.0000 down)
Absolute magnetization: 0.0000 μB (∫|ρ↑−ρ↓|, with the PAW one-centre terms)
E sigma→0 (E₀):  -50321.663782 eV
